# A search under pressure: CaAlSClO

DFT here is VASP in r²SCAN+rVV10.

P1 at 5 GPa, as DFT relaxed it:
P1; a 5.431, b 11.312, c 12.010, α 62.1, β 88.6, γ 88.8
Ca 0.663 0.627 0.625
Ca 0.170 0.874 0.380
Ca 0.168 0.502 0.876
Ca 0.671 0.010 0.113
Ca 0.679 0.130 0.624
Ca 0.133 0.375 0.380
Ca 0.177 0.004 0.876
Ca 0.651 0.501 0.123
Al 0.687 0.332 0.821
Al 0.163 0.173 0.174
Al 0.193 0.418 0.661
Al 0.658 0.101 0.323
Al 0.672 0.829 0.826
Al 0.129 0.672 0.181
Al 0.174 0.904 0.676
Al 0.602 0.582 0.340
S 0.648 0.271 0.360
S 0.197 0.232 0.642
S 0.157 0.379 0.143
S 0.686 0.124 0.856
S 0.235 0.591 0.465
S 0.165 0.730 0.643
S 0.163 0.880 0.145
S 0.664 0.623 0.858
Cl 0.671 0.309 0.016
Cl 0.152 0.695 0.984
Cl 0.724 0.421 0.523
Cl 0.690 0.775 0.346
Cl 0.650 0.812 0.018
Cl 0.178 0.194 0.981
Cl 0.153 0.075 0.482
Cl 0.661 0.920 0.512
O 0.913 0.069 0.249
O 0.433 0.434 0.750
O 0.935 0.437 0.745
O 0.415 0.068 0.249
O 0.871 0.574 0.254
O 0.423 0.934 0.748
O 0.920 0.934 0.751
O 0.387 0.566 0.242
Ca has 8 to 10 S/Cl/O at 2.34–3.30 Å; Al has 4 or 5 S/Cl/O at 1.74–2.50 Å.

VASP's OSZICAR for P1 at 5 GPa, and the stress from its OUTCAR, to which the script adds a correction for the finite basis (the Pulay stress):
       N       E                     dE             d eps       ncg     rms          rms(c)
DAV:   1    -0.402136751310E+03   -0.40214E+03   -0.88219E+00  7425   0.125E+01    0.555E+00
DAV:   2    -0.402148565186E+03   -0.11814E-01   -0.51681E-01  8610   0.375E+00    0.439E+00
DAV:   3    -0.402141075770E+03    0.74894E-02   -0.54838E-02  8685   0.984E-01    0.294E+00
DAV:   4    -0.402141504946E+03   -0.42918E-03   -0.17290E-02  8355   0.607E-01    0.232E-01
DAV:   5    -0.402141375289E+03    0.12966E-03   -0.31168E-03  8040   0.293E-01    0.175E-01
DAV:   6    -0.402141302876E+03    0.72413E-04   -0.44358E-04  8295   0.881E-02    0.125E-01
DAV:   7    -0.402141335618E+03   -0.32742E-04   -0.78324E-05  7290   0.528E-02    0.104E-01
DAV:   8    -0.402141303359E+03    0.32260E-04   -0.43099E-05  6300   0.263E-02    0.370E-02
DAV:   9    -0.402141288447E+03    0.14911E-04   -0.35253E-05  5895   0.434E-02    0.151E-02
DAV:  10    -0.402141289667E+03   -0.12192E-05   -0.31149E-05  5130   0.169E-02
   1 F= -.40214129E+03 E0= -.40214129E+03  d E =-.366039E-36
  in kB      48.63526    48.69094    48.64259    -0.00675    -0.01198     0.00847
  external pressure =       48.66 kB  Pullay stress =        0.00 kB

P2 at 5 GPa, as DFT relaxed it:
Pm; a 11.315, b 5.444, c 12.043, α 90.0, β 117.9, γ 90.0
Ca 1b 0.876 0.500 0.618
Ca 1a 0.111 0.000 0.389
Ca 1a 0.996 0.000 0.876
Ca 1b 0.990 0.500 0.114
Ca 1b 0.371 0.500 0.633
Ca 1a 0.643 0.000 0.377
Ca 1a 0.495 0.000 0.877
Ca 1b 0.503 0.500 0.121
Al 1b 0.170 0.500 0.827
Al 1a 0.828 0.000 0.176
Al 1a 0.084 0.000 0.667
Al 1b 0.899 0.500 0.325
Al 1b 0.671 0.500 0.824
Al 1a 0.328 0.000 0.177
Al 1a 0.592 0.000 0.673
Al 1b 0.419 0.500 0.329
S 1b 0.723 0.500 0.354
S 1a 0.271 0.000 0.649
S 1a 0.619 0.000 0.137
S 1b 0.378 0.500 0.862
S 1a 0.919 0.000 0.475
S 1a 0.765 0.000 0.641
S 1a 0.125 0.000 0.153
S 1b 0.876 0.500 0.854
Cl 1b 0.693 0.500 0.017
Cl 1a 0.304 0.000 0.983
Cl 1b 0.088 0.500 0.508
Cl 1b 0.237 0.500 0.350
Cl 1b 0.190 0.500 0.022
Cl 1a 0.809 0.000 0.982
Cl 1a 0.413 0.000 0.480
Cl 1b 0.570 0.500 0.522
O 2c 0.930 0.744 0.246
O 2c 0.067 0.250 0.752
O 2c 0.434 0.752 0.251
O 2c 0.565 0.251 0.750
Ca has 7 to 10 S/Cl/O at 2.40–3.24 Å; Al has 4 S/Cl/O at 1.71–2.26 Å.

VASP's OSZICAR for P2 at 5 GPa, and the stress from its OUTCAR, to which the script adds a correction for the finite basis (the Pulay stress):
       N       E                     dE             d eps       ncg     rms          rms(c)
DAV:   1    -0.402070438284E+03   -0.40207E+03   -0.88390E+00  6420   0.125E+01    0.559E+00
DAV:   2    -0.402080926676E+03   -0.10488E-01   -0.53089E-01  7260   0.374E+00    0.436E+00
DAV:   3    -0.402072384452E+03    0.85422E-02   -0.59777E-02  7395   0.105E+00    0.293E+00
DAV:   4    -0.402072165840E+03    0.21861E-03   -0.18402E-02  7560   0.651E-01    0.238E-01
DAV:   5    -0.402072209815E+03   -0.43975E-04   -0.46517E-03  6675   0.302E-01    0.197E-01
DAV:   6    -0.402072105166E+03    0.10465E-03   -0.55291E-04  7395   0.994E-02    0.154E-01
DAV:   7    -0.402072087661E+03    0.17506E-04   -0.60765E-05  6045   0.392E-02    0.819E-02
DAV:   8    -0.402072062524E+03    0.25136E-04   -0.93833E-05  6150   0.347E-02    0.271E-02
DAV:   9    -0.402072061807E+03    0.71765E-06   -0.14342E-05  4170   0.253E-02
   1 F= -.40207206E+03 E0= -.40207206E+03  d E =-.118843E-29
  in kB      49.46425    49.54038    49.48417     0.00000     0.00000     0.03931
  external pressure =       49.50 kB  Pullay stress =        0.00 kB

P3 at 5 GPa, as DFT relaxed it:
Pm; a 11.315, b 5.450, c 11.993, α 90.0, β 117.7, γ 90.0
Ca 1b 0.371 0.500 0.613
Ca 1a 0.137 0.000 0.387
Ca 1a 0.494 0.000 0.873
Ca 1b 0.982 0.500 0.117
Ca 1b 0.867 0.500 0.622
Ca 1a 0.624 0.000 0.385
Ca 1a 0.987 0.000 0.868
Ca 1b 0.506 0.500 0.124
Al 1b 0.666 0.500 0.820
Al 1a 0.826 0.000 0.180
Al 1a 0.579 0.000 0.660
Al 1b 0.906 0.500 0.329
Al 1b 0.168 0.500 0.826
Al 1a 0.339 0.000 0.178
Al 1a 0.094 0.000 0.675
Al 1b 0.402 0.500 0.327
S 1b 0.730 0.500 0.359
S 1a 0.767 0.000 0.644
S 1a 0.618 0.000 0.141
S 1b 0.874 0.500 0.856
S 1a 0.411 0.000 0.469
S 1b 0.216 0.500 0.341
S 1a 0.268 0.000 0.645
S 1b 0.375 0.500 0.858
Cl 1b 0.692 0.500 0.017
Cl 1a 0.297 0.000 0.981
Cl 1b 0.577 0.500 0.517
Cl 1a 0.129 0.000 0.144
Cl 1b 0.183 0.500 0.019
Cl 1a 0.820 0.000 0.991
Cl 1a 0.923 0.000 0.482
Cl 1b 0.077 0.500 0.520
O 2c 0.932 0.750 0.251
O 2c 0.565 0.248 0.749
O 2c 0.431 0.742 0.246
O 2c 0.064 0.250 0.751
Ca has 7 to 10 S/Cl/O at 2.38–3.37 Å; Al has 4 S/Cl/O at 1.71–2.25 Å.

VASP's OSZICAR for P3 at 5 GPa, and the stress from its OUTCAR, to which the script adds a correction for the finite basis (the Pulay stress):
       N       E                     dE             d eps       ncg     rms          rms(c)
DAV:   1    -0.401991693265E+03   -0.40199E+03   -0.88415E+00  6360   0.125E+01    0.558E+00
DAV:   2    -0.401999739503E+03   -0.80462E-02   -0.51878E-01  7170   0.377E+00    0.434E+00
DAV:   3    -0.401991333545E+03    0.84060E-02   -0.64095E-02  7290   0.105E+00    0.287E+00
DAV:   4    -0.401991555234E+03   -0.22169E-03   -0.16673E-02  7515   0.620E-01    0.187E-01
DAV:   5    -0.401991555909E+03   -0.67459E-06   -0.34348E-03  6855   0.271E-01    0.175E-01
DAV:   6    -0.401991454256E+03    0.10165E-03   -0.66456E-04  7620   0.107E-01    0.120E-01
DAV:   7    -0.401991457340E+03   -0.30840E-05   -0.11254E-04  6450   0.552E-02
   1 F= -.40199146E+03 E0= -.40199146E+03  d E =-.444034E-32
  in kB      48.83500    48.76851    48.76837     0.00000     0.00000     0.01787
  external pressure =       48.79 kB  Pullay stress =        0.00 kB

Al2O3 at 5 GPa, as DFT relaxed it:
R-3c; a 4.722, b 4.722, c 12.879, α 90.0, β 90.0, γ 120.0
Al 12c 0.000 0.000 0.148
O 18e 0.693 0.000 0.250
Al has 6 O at 1.84–1.95 Å.

VASP's OSZICAR for Al2O3 at 5 GPa, and the stress from its OUTCAR, to which the script adds a correction for the finite basis (the Pulay stress):
       N       E                     dE             d eps       ncg     rms          rms(c)
DAV:   1    -0.951016750731E+02   -0.95102E+02   -0.14313E+00 13592   0.103E+01    0.207E+00
DAV:   2    -0.950836365200E+02    0.18039E-01   -0.92100E-02 17384   0.312E+00    0.210E+00
DAV:   3    -0.950818969095E+02    0.17396E-02   -0.15155E-02 17336   0.877E-01    0.112E+00
DAV:   4    -0.950826800689E+02   -0.78316E-03   -0.25879E-03 16752   0.683E-01    0.427E-01
DAV:   5    -0.950826334682E+02    0.46601E-04   -0.88059E-04 16992   0.226E-01    0.243E-02
DAV:   6    -0.950826391425E+02   -0.56744E-05   -0.72534E-05 16968   0.714E-02    0.252E-02
DAV:   7    -0.950826554386E+02   -0.16296E-04   -0.28417E-06 10240   0.271E-02    0.520E-03
DAV:   8    -0.950826517588E+02    0.36798E-05   -0.12840E-06  8192   0.984E-03    0.218E-03
DAV:   9    -0.950826521505E+02   -0.39176E-06   -0.30062E-07  8184   0.888E-03
   1 F= -.95082652E+02 E0= -.95082652E+02  d E =-.355531E-17
  in kB      47.97768    47.97768    47.74434     0.00000     0.00000    -0.00000
  external pressure =       47.90 kB  Pullay stress =        0.00 kB

CaS at 5 GPa, as DFT relaxed it:
Fm-3m; a 5.543, b 5.543, c 5.543, α 90.0, β 90.0, γ 90.0
Ca 4a 0.000 0.000 0.000
S 4b 0.500 0.000 0.000
Ca has 6 S at 2.77 Å.

VASP's OSZICAR for CaS at 5 GPa, and the stress from its OUTCAR, to which the script adds a correction for the finite basis (the Pulay stress):
       N       E                     dE             d eps       ncg     rms          rms(c)
DAV:   1    -0.244516970634E+02   -0.24452E+02   -0.41095E-01  1360   0.306E+00    0.132E+00
DAV:   2    -0.244494556709E+02    0.22414E-02   -0.14946E-02  1808   0.460E-01    0.857E-01
DAV:   3    -0.244494646317E+02   -0.89609E-05   -0.27628E-03  1760   0.177E-01    0.165E-01
DAV:   4    -0.244494589455E+02    0.56862E-05   -0.26505E-04  2080   0.539E-02    0.769E-02
DAV:   5    -0.244494594725E+02   -0.52699E-06   -0.89117E-06  1728   0.144E-02    0.169E-02
DAV:   6    -0.244494602426E+02   -0.77011E-06   -0.29362E-06  1792   0.123E-02    0.728E-03
DAV:   7    -0.244494606498E+02   -0.40724E-06   -0.14266E-07  1216   0.160E-03
   1 F= -.24449461E+02 E0= -.24449461E+02  d E =-.206546E-21
  in kB      49.21377    49.21377    49.21377    -0.00000    -0.00000    -0.00000
  external pressure =       49.21 kB  Pullay stress =        0.00 kB

CaCl2 at 5 GPa, as DFT relaxed it:
Pnma; a 7.052, b 4.160, c 8.386, α 90.0, β 90.0, γ 90.0
Ca 4c 0.250 0.750 0.381
Cl 4c 0.477 0.750 0.666
Cl 4c 0.645 0.250 0.929
Ca has 9 Cl at 2.71–3.19 Å.

VASP's OSZICAR for CaCl2 at 5 GPa, and the stress from its OUTCAR, to which the script adds a correction for the finite basis (the Pulay stress):
       N       E                     dE             d eps       ncg     rms          rms(c)
DAV:   1    -0.125660383680E+03   -0.12566E+03   -0.52885E+00  4744   0.142E+01    0.450E+00
DAV:   2    -0.125482673638E+03    0.17771E+00   -0.43818E-01  5168   0.540E+00    0.132E+00
DAV:   3    -0.125440787922E+03    0.41886E-01   -0.15712E-01  4760   0.176E+00    0.122E+00
DAV:   4    -0.125440777534E+03    0.10388E-04   -0.14522E-02  5400   0.823E-01    0.428E-01
DAV:   5    -0.125440122226E+03    0.65531E-03   -0.63466E-03  5136   0.386E-01    0.797E-02
DAV:   6    -0.125440145483E+03   -0.23258E-04   -0.41040E-04  4968   0.164E-01    0.595E-02
DAV:   7    -0.125440151305E+03   -0.58212E-05   -0.46713E-05  5000   0.406E-02    0.134E-02
DAV:   8    -0.125440147945E+03    0.33599E-05   -0.29448E-06  2880   0.152E-02
   1 F= -.12544015E+03 E0= -.12544015E+03  d E =-.113387E-12
  in kB      49.72711    49.30276    49.75417     0.00000     0.00000     0.00000
  external pressure =       49.59 kB  Pullay stress =        0.00 kB

CaAl2S4 at 5 GPa, as DFT relaxed it:
Pnma; a 10.803, b 3.521, c 12.545, α 90.0, β 90.0, γ 90.0
Ca 4c 0.239 0.250 0.667
Al 4c 0.417 0.750 0.902
Al 4c 0.558 0.250 0.612
S 4c 0.031 0.750 0.286
S 4c 0.120 0.750 0.528
S 4c 0.203 0.750 0.842
S 4c 0.089 0.250 0.072
Ca has 8 S at 2.79–2.98 Å; Al has 6 S at 2.33–2.43 Å.

VASP's OSZICAR for CaAl2S4 at 5 GPa, and the stress from its OUTCAR, to which the script adds a correction for the finite basis (the Pulay stress):
       N       E                     dE             d eps       ncg     rms          rms(c)
DAV:   1    -0.270072542817E+03   -0.27007E+03   -0.64058E+00  4830   0.891E+00    0.476E+00
DAV:   2    -0.270106376757E+03   -0.33834E-01   -0.41113E-01  6555   0.295E+00    0.448E+00
DAV:   3    -0.270107846312E+03   -0.14696E-02   -0.22211E-02  6315   0.567E-01    0.330E+00
DAV:   4    -0.270108575463E+03   -0.72915E-03   -0.15163E-02  5850   0.480E-01    0.566E-01
DAV:   5    -0.270108384309E+03    0.19115E-03   -0.16096E-03  6165   0.197E-01    0.118E-01
DAV:   6    -0.270108404305E+03   -0.19996E-04   -0.15848E-04  6285   0.480E-02    0.761E-02
DAV:   7    -0.270108420935E+03   -0.16631E-04   -0.94747E-06  3360   0.142E-02    0.377E-02
DAV:   8    -0.270108434242E+03   -0.13307E-04   -0.55036E-06  3495   0.154E-02    0.116E-02
DAV:   9    -0.270108433690E+03    0.55280E-06   -0.21901E-06  2895   0.123E-02
   1 F= -.27010843E+03 E0= -.27010843E+03  d E =-.107506E-30
  in kB      49.94785    42.53424    50.53538     0.00000     0.00000     0.00000
  external pressure =       47.67 kB  Pullay stress =        0.00 kB
